# A search for the voltage window for S42: BeXe5Cl12

Its self-consistent runs, the preliminary ones and those for corrections included. Energies and band edges depend on the cutoff and k-points, and different programs and functionals share no zero
| Program | Functional | Cutoff (eV) | Cell | Å³/atom | k-points | Energy (eV) | Pressure (GPa) | Largest force (eV/Å) |
| --- | --- | --- | --- | --- | --- | --- | --- | --- |
| VASP | r2scan+rvv10 (spin) | 500 | Cl4 | 29.159 | 15 | −23.65406 |  | 0.0891 |
| VASP | r2scan+rvv10 | 600 | Cl4 | 25.712 | 12 | −23.71812 | 0.001 | 0.0038 |
| VASP | r2scan+rvv10 | 600 | Cl4 | 25.576 | 12 | −23.72197 | 0.000 | 0.0074 |
| VASP | r2scan+rvv10 | 600 | Cl4 | 25.576 | 42 | −23.72262 | 0.094 | 0.0053 |
| VASP | r2scan+rvv10 (spin) | 500 | Xe4 | 72.610 | 8 | −93.58586 |  | 0.0000 |
| VASP | r2scan+rvv10 | 600 | Xe4 | 57.810 | 4 | −93.69033 | −0.002 | 0.0000 |
| VASP | r2scan+rvv10 | 600 | Xe4 | 57.743 | 8 | −93.69119 | −0.000 | 0.0000 |
| VASP | r2scan+rvv10 | 600 | Xe4 | 57.743 | 16 | −93.69341 | −0.006 | 0.0000 |
| VASP | r2scan+rvv10 (spin) | 500 | Be16Cl32 | 22.928 | 3 | −333.86144 |  | 0.0519 |
| VASP | r2scan+rvv10 | 600 | Be16Cl32 | 20.642 | 3 | −334.30122 | 0.039 | 0.0024 |
| VASP | r2scan+rvv10 | 600 | Be16Cl32 | 20.642 | 6 | −334.31530 | 0.113 | 0.0027 |
| VASP | r2scan+rvv10 (spin) | 500 | Li8Be4Cl16 | 19.029 | 6 | −196.06987 |  | 0.0769 |
| VASP | r2scan+rvv10 | 600 | Li8Be4Cl16 | 18.363 | 5 | −196.19208 | 0.017 | 0.0181 |
| VASP | r2scan+rvv10 | 600 | Li8Be4Cl16 | 18.363 | 16 | −196.19227 | 0.112 | 0.0179 |
| VASP | r2scan+rvv10 (spin) | 500 | Li1Cl1 | 16.998 | 10 | −14.03082 |  | 0.0000 |
| VASP | r2scan+rvv10 | 600 | Li1Cl1 | 16.451 | 10 | −14.03993 | −0.006 | 0.0000 |
| VASP | r2scan+rvv10 | 600 | Li1Cl1 | 16.451 | 35 | −14.04104 | 0.012 | 0.0000 |
